# The study of a defect in HSE06 for F3-1: Sr5Ti9Hg3PbO27

Its self-consistent runs, the preliminary ones and those for corrections included. Energies and band edges depend on the cutoff and k-points, and different programs and functionals share no zero. A gap that is reported also takes in k-points off these meshes
| Program | Functional | Cutoff (eV) | Cell | Å³/atom | k-points | Energy (eV) | Band edges on its mesh (eV) | Pressure (GPa) | Largest force (eV/Å) |
| --- | --- | --- | --- | --- | --- | --- | --- | --- | --- |
| Our DFT code | r2scan+rvv10 | 500 | Sr5Pb1Hg3Ti9O27 | 11.768 | 13 | −109097.49494 | 10.3374 12.5816 | −0.051 | 0.0620 |
| Our DFT code | r2scan+rvv10 | 500 | Sr5Pb1Hg3Ti9O27 | 11.748 | 13 | −109097.49770 | 10.3737 12.5984 | −0.001 | 0.0067 |
| Our DFT code | r2scan+rvv10 | 500 | Sr5Pb1Hg3Ti9O27 | 11.748 | 42 | −109097.49777 | 10.3674 12.5802 | −0.001 | 0.0070 |
| Our DFT code | r2scan (the frozen core as stored) | 500 | Sr5Pb1Hg3Ti9O27 | 11.748 | 13 | −109130.49159 | 10.3846 12.6252 | 1.547 | 0.0280 |
| Our DFT code | r2scan (the frozen core as stored) | 500 | Sr5Pb1Hg3Ti9O27 | 11.748 | 42 | −109130.49166 | 10.3783 12.6066 | 1.547 | 0.0278 |
| Our DFT code | r2scan (the frozen core as stored) | 500 | Sr5Pb1Hg3Ti9O27 | 11.748 | 42 | −109130.49166 | 10.3783 12.6066 |  |  |
| Our DFT code | hse06 (the frozen core as stored) | 500 | Sr5Pb1Hg3Ti9O27 | 11.748 | 6 | −108953.38007 | 9.8912 12.9966 |  |  |
| Our DFT code | r2scan (the frozen core as stored) | 500 | Sr5Pb1Hg3Ti9O27 | 11.748 | 22 | −109130.49159 | 10.3846 12.6252 | 1.547 | 0.0279 |
| VASP | r2scan | 420 | Sr5Pb1Hg3Ti9O27 | 11.748 | 22 | −687.14435 |  | 0.180 | 0.1473 |
| VASP | r2scan+rvv10 | 420 | Sr5Pb1Hg3Ti9O27 | 11.748 | 22 | −678.79536 |  | −1.268 | 0.1669 |
| Our DFT code | r2scan | 500 | Sr5Pb1Hg3Ti9O27 | 11.748 | 13 | −109130.49726 | 10.3872 12.6283 | 1.592 | 0.0261 |
| Our DFT code | r2scan | 500 | Sr5Pb1Hg3Ti9O27 | 11.748 | 42 | −109130.49733 | 10.3808 12.6097 | 1.592 | 0.0260 |
| Our DFT code | r2scan | 500 | Sr5Pb1Hg3Ti9O27 | 11.748 | 13 | −109130.49726 | 10.3872 12.6283 |  |  |
| Our DFT code | r2scan | 500 | Sr5Pb1Hg3Ti9O27 | 11.748 | 22 | −109130.49723 | 10.3573 12.6097 |  |  |

Its other runs
| Program | Run | Functional | Cutoff or basis | Atoms | k-mesh | Charge | Energy (eV) | Levels round the gap (eV) |
| --- | --- | --- | --- | --- | --- | --- | --- | --- |
| VASP | supercell | pbesol | 300 eV | 90 | one point |  | −702.17838 | 3.425 3.580 5.647 5.760 |
| VASP | supercell | pbesol | 300 eV | 89 | one point | -2 | −692.79028 | 3.319 3.461 5.498 5.602 |
| VASP | supercell | pbesol | 300 eV | 89 | one point | -2 | −692.56737 | 3.289 3.414 5.535 5.656 |
| VASP | supercell | pbesol | 300 eV | 89 | one point | -2 | −692.76780 | 3.305 3.360 5.529 5.620 |
| VASP | supercell | pbesol | 300 eV | 89 | one point |  | −700.32211 | 3.267 3.381 4.447 5.524 |
| VASP | supercell | pbesol | 300 eV | 89 | one point |  | −700.32069 | 3.269 3.386 4.439 5.526 |
| VASP | supercell | pbesol | 300 eV | 89 | one point |  | −698.62861 | 3.382 3.603 5.470 5.590 |
| VASP | supercell | pbesol | 300 eV | 89 | one point | -1 | −696.36838 | 3.332 3.574 5.506 5.597; 3.284 3.360 3.787 5.510 |
| VASP | supercell | pbesol | 300 eV | 89 | one point | -1 | −696.36937 | 3.333 3.595 5.503 5.591; 3.283 3.358 3.821 5.506 |
| VASP | supercell | pbesol | 300 eV | 89 | one point | -1 | −696.36982 | 3.332 3.575 5.504 5.596; 3.286 3.360 3.791 5.507 |
| VASP | supercell | r2scan+rvv10 | 420 eV | 90 | one point |  | −1357.73576 | 3.090 3.238 5.659 5.761 |
| VASP | supercell | r2scan+rvv10 | 420 eV | 89 | one point | -2 | −1299.82306 | 2.974 3.113 5.502 5.614 |
| VASP | supercell | r2scan+rvv10 | 420 eV | 89 | one point |  | −1306.86087 | 2.907 3.055 4.466 5.552 |
| VASP | supercell | r2scan+rvv10 | 420 eV | 89 | one point | -1 | −1303.13344 | 2.988 3.224 5.522 5.613; 2.937 3.023 3.662 5.526 |
| VASP | supercell distorted for a carrier | pbesol | 300 eV | 89 | one point | -2 | −692.30817 | 3.449 3.970 5.514 5.622 |
| VASP | supercell distorted for a carrier | pbesol | 300 eV | 89 | one point | -2 | −692.35280 | 3.416 3.897 5.501 5.624 |
| VASP | supercell distorted for a carrier | pbesol | 300 eV | 89 | one point | -2 | −692.26216 | 3.486 3.942 5.484 5.608 |
| VASP | supercell distorted for a carrier | pbesol | 300 eV | 89 | one point | -2 | −692.34187 | 3.408 4.208 5.499 5.569 |
| VASP | supercell distorted for a carrier | pbesol | 300 eV | 89 | one point | -2 | −692.35190 | 3.402 4.198 5.500 5.572 |
| VASP | supercell distorted for a carrier | r2scan+rvv10 | 420 eV | 89 | one point | -2 | −1299.30914 | 3.077 3.971 5.523 5.592 |
| VASP | supercell | pbesol | 300 eV | 89 | one point | -2 | −692.79083 | 3.319 3.461 5.494 5.598 |
| VASP | supercell | pbesol | 300 eV | 90 | one point |  | −702.17614 | 3.427 3.577 5.638 5.741 |
| VASP | supercell | hse06 | 420 eV | 89 | one point |  | −817.28562 | 2.239 2.530 4.746 5.945 |
| VASP | supercell | hse06 | 420 eV | 89 | one point | -1 | −813.37216 | 2.442 2.709 5.918 6.018; 2.276 2.493 3.820 5.919 |
| VASP | supercell | hse06 | 420 eV | 90 | one point |  | −818.87484 | 2.525 2.723 6.051 6.157 |
| VASP | supercell | hse06 | 420 eV | 89 | one point | -2 | −810.17202 | 2.413 2.610 5.894 6.006 |
| VASP | supercell | hse06 | 420 eV | 89 | one point | -1 | −813.39240 | 2.454 2.736 5.920 6.024; 2.268 2.503 3.867 5.922 |
